# A comparison of methods: Ra2HoIn2I13 (part 1 of 2)

The nominal charges in Ra2HoIn2I13 are Ra +2, Ho +3, In +3 and I -1.

VASP's OUTCAR for polymorph S1, relaxed in r2SCAN+D3(BJ)
  FREE ENERGIE OF THE ION-ELECTRON SYSTEM (eV)
  ---------------------------------------------------
  free  energy   TOTEN  =     -1104.22107681 eV
  energy  without entropy=    -1104.22107681  energy(sigma->0) =    -1104.22107681
 Edisp (eV)   -4.40344
  in kB      -0.90957    -0.36899    -0.70002    -0.25470    -0.23512    -0.48450
  external pressure =       -0.66 kB  Pullay stress =        0.00 kB
 VOLUME and BASIS-vectors are now :
 -----------------------------------------------------------------------------
  energy-cutoff  :      600.00
  volume of cell :     1726.18
      direct lattice vectors                 reciprocal lattice vectors
    11.438750519 -0.028332808 -0.012563876     0.087578251  0.043612086  0.043785464
    -5.100150744 10.225950915  0.015695357     0.000268452  0.097887985  0.023664372
    -5.617035276 -3.557199954 14.778124482     0.000074171 -0.000066886  0.067679677
  length of vectors
    11.438792508 11.427241840 16.204867171     0.107187364  0.100708153  0.067679751

VASP's OUTCAR for polymorph S1, relaxed in r2SCAN+D4
  FREE ENERGIE OF THE ION-ELECTRON SYSTEM (eV)
  ---------------------------------------------------
  free  energy   TOTEN  =     -1103.29136658 eV
  energy  without entropy=    -1103.29136658  energy(sigma->0) =    -1103.29136658
  Edisp (eV):   -3.43939
  in kB       0.40481    -0.72560    -0.15598     0.08236    -0.06033    -0.13300
  external pressure =       -0.16 kB  Pullay stress =        0.00 kB
 VOLUME and BASIS-vectors are now :
 -----------------------------------------------------------------------------
  energy-cutoff  :      600.00
  volume of cell :     1737.74
      direct lattice vectors                 reciprocal lattice vectors
    11.447152340 -0.043810418 -0.050858140     0.087719800  0.043521787  0.043949735
    -5.117749808 10.272691405  0.041913880     0.000477643  0.097487425  0.023529805
    -5.665883579 -3.550270821 14.824305608     0.000299592 -0.000126322  0.067541037
  length of vectors
    11.447349151 11.476990397 16.262432057     0.107333538  0.100287975  0.067541820

VASP's OUTCAR for polymorph S1, relaxed in r2SCAN+rVV10
  FREE ENERGIE OF THE ION-ELECTRON SYSTEM (eV)
  ---------------------------------------------------
  free  energy   TOTEN  =     -1089.54659636 eV
  energy  without entropy=    -1089.54659636  energy(sigma->0) =    -1089.54659636
  in kB      -0.31724    -0.94490    -1.00383     0.07364    -0.15093     0.21840
  external pressure =       -0.76 kB  Pullay stress =        0.00 kB
 VOLUME and BASIS-vectors are now :
 -----------------------------------------------------------------------------
  energy-cutoff  :      600.00
  volume of cell :     1693.10
      direct lattice vectors                 reciprocal lattice vectors
    11.340716750  0.005005203 -0.038660636     0.088239669  0.043686624  0.023790310
    -5.035749822 10.161824071  0.017532671     0.000107197  0.098384421  0.044182536
    -0.694866507 -6.596502843 14.690591902     0.000232089 -0.000002450  0.068080654
  length of vectors
    11.340783752 11.341153033 16.118628343     0.101295306  0.107849906  0.068081050

VASP's OUTCAR for polymorph S8, relaxed in r2SCAN+D3(BJ)
  FREE ENERGIE OF THE ION-ELECTRON SYSTEM (eV)
  ---------------------------------------------------
  free  energy   TOTEN  =     -1103.95057701 eV
  energy  without entropy=    -1103.95057701  energy(sigma->0) =    -1103.95057701
 Edisp (eV)   -4.41996
  in kB      -0.52952    -0.14031    -0.41389    -0.09198     0.09178     0.09046
  external pressure =       -0.36 kB  Pullay stress =        0.00 kB
 VOLUME and BASIS-vectors are now :
 -----------------------------------------------------------------------------
  energy-cutoff  :      600.00
  volume of cell :     1718.79
      direct lattice vectors                 reciprocal lattice vectors
    11.241304824  0.064788182  0.031083232     0.088769244  0.019117360  0.028288081
    -2.440356820 11.335519825 -0.002707033    -0.000577318  0.088099995  0.025157199
    -3.456910101 -3.866457930 13.460925845    -0.000205097 -0.000026428  0.074228833
  length of vectors
    11.241534496 11.595229986 14.425541549     0.095108715  0.091623289  0.074229121

VASP's OUTCAR for polymorph S8, relaxed in r2SCAN+D4
  FREE ENERGIE OF THE ION-ELECTRON SYSTEM (eV)
  ---------------------------------------------------
  free  energy   TOTEN  =     -1103.00877088 eV
  energy  without entropy=    -1103.00877088  energy(sigma->0) =    -1103.00877088
  Edisp (eV):   -3.39233
  in kB      -0.28444    -0.36948    -1.26441    -0.12073    -0.53100    -0.48017
  external pressure =       -0.64 kB  Pullay stress =        0.00 kB
 VOLUME and BASIS-vectors are now :
 -----------------------------------------------------------------------------
  energy-cutoff  :      600.00
  volume of cell :     1760.59
      direct lattice vectors                 reciprocal lattice vectors
    11.281172098 -0.121493784  0.012167320     0.088817289  0.018942798  0.027805061
    -2.478579550 11.543949667  0.052724711     0.000907355  0.086708236  0.024531960
    -3.426502936 -3.791665735 13.528380858    -0.000083418 -0.000354969  0.073798059
  length of vectors
    11.281832860 11.807155051 14.461491626     0.094976112  0.090116361  0.073798960

VASP's OUTCAR for polymorph S8, relaxed in r2SCAN+rVV10
  FREE ENERGIE OF THE ION-ELECTRON SYSTEM (eV)
  ---------------------------------------------------
  free  energy   TOTEN  =     -1089.28734783 eV
  energy  without entropy=    -1089.28734783  energy(sigma->0) =    -1089.28734783
  in kB      -0.51555    -0.57014    -0.09034     0.07897    -0.03672     0.00467
  external pressure =       -0.39 kB  Pullay stress =        0.00 kB
 VOLUME and BASIS-vectors are now :
 -----------------------------------------------------------------------------
  energy-cutoff  :      600.00
  volume of cell :     1704.89
      direct lattice vectors                 reciprocal lattice vectors
    11.172094500  0.030119151  0.008384785     0.089437179  0.018670314  0.028271077
    -2.362875952 11.354275692 -0.023307542    -0.000256197  0.088070559  0.025003723
    -3.449027469 -3.824926810 13.437191359    -0.000056253  0.000141113  0.074446043
  length of vectors
    11.172138246 11.597555884 14.390412336     0.095639131  0.091551490  0.074446198

VASP's OUTCAR for polymorph F1, relaxed in r2SCAN+D3(BJ)
  FREE ENERGIE OF THE ION-ELECTRON SYSTEM (eV)
  ---------------------------------------------------
  free  energy   TOTEN  =     -1104.20917602 eV
  energy  without entropy=    -1104.20917602  energy(sigma->0) =    -1104.20917602
 Edisp (eV)   -4.47580
  in kB      -0.17761    -0.20985     0.02605     0.16931    -0.01831     0.07635
  external pressure =       -0.12 kB  Pullay stress =        0.00 kB
 VOLUME and BASIS-vectors are now :
 -----------------------------------------------------------------------------
  energy-cutoff  :      600.00
  volume of cell :     1697.48
      direct lattice vectors                 reciprocal lattice vectors
    11.343211573 -0.000000000  0.000000000     0.088158454  0.018775234  0.026131855
    -2.377766125 11.164717806 -0.000000000    -0.000000000  0.089567871  0.030368851
    -3.005202787 -4.544609615 13.403569517    -0.000000000  0.000000000  0.074606992
  length of vectors
    11.343211573 11.415108210 14.468600352     0.093847197  0.094576268  0.074606992

VASP's OUTCAR for polymorph F1, relaxed in r2SCAN+D4
  FREE ENERGIE OF THE ION-ELECTRON SYSTEM (eV)
  ---------------------------------------------------
  free  energy   TOTEN  =     -1103.26513060 eV
  energy  without entropy=    -1103.26513060  energy(sigma->0) =    -1103.26513060
  Edisp (eV):   -3.43097
  in kB      -0.19888    -0.43832     0.61259     0.28220     0.60076     0.04965
  external pressure =       -0.01 kB  Pullay stress =        0.00 kB
 VOLUME and BASIS-vectors are now :
 -----------------------------------------------------------------------------
  energy-cutoff  :      600.00
  volume of cell :     1739.89
      direct lattice vectors                 reciprocal lattice vectors
    11.456410328 -0.056319722 -0.013378213     0.087411072  0.018975967  0.026041172
    -2.456928359 11.278048101  0.028834177     0.000471040  0.088693766  0.029990410
    -3.028436937 -4.539764698 13.473485188     0.000085785 -0.000170969  0.074181522
  length of vectors
    11.456556573 11.542603577 14.536701721     0.093160750  0.093628151  0.074181768

VASP's OUTCAR for polymorph F1, relaxed in r2SCAN+rVV10
  FREE ENERGIE OF THE ION-ELECTRON SYSTEM (eV)
  ---------------------------------------------------
  free  energy   TOTEN  =     -1089.54312494 eV
  energy  without entropy=    -1089.54312494  energy(sigma->0) =    -1089.54312494
  in kB      -0.94302    -0.75196    -0.49342     0.19719     0.07435    -0.02837
  external pressure =       -0.73 kB  Pullay stress =        0.00 kB
 VOLUME and BASIS-vectors are now :
 -----------------------------------------------------------------------------
  energy-cutoff  :      600.00
  volume of cell :     1697.48
      direct lattice vectors                 reciprocal lattice vectors
    11.408319422  0.393368886 -0.014624420     0.086924925  0.022293098  0.029862111
    -2.743915219 11.003979484 -0.227651931    -0.003093108  0.090606657  0.024252048
    -3.675130398 -3.735257540 13.486350645     0.000042048  0.001553630  0.074590804
  length of vectors
    11.415108628 11.343212094 14.468600003     0.094576267  0.093847192  0.074606994

VASP's OUTCAR for polymorph S2, relaxed in r2SCAN+D3(BJ)
  FREE ENERGIE OF THE ION-ELECTRON SYSTEM (eV)
  ---------------------------------------------------
  free  energy   TOTEN  =     -1104.16514568 eV
  energy  without entropy=    -1104.16514568  energy(sigma->0) =    -1104.16514568
 Edisp (eV)   -4.55960
  in kB       0.55754     0.12161     0.69817    -0.17376    -0.02653    -0.10433
  external pressure =        0.46 kB  Pullay stress =        0.00 kB
 VOLUME and BASIS-vectors are now :
 -----------------------------------------------------------------------------
  energy-cutoff  :      600.00
  volume of cell :     1666.37
      direct lattice vectors                 reciprocal lattice vectors
    11.049018000  0.000000000 -0.000000000     0.090505781 -0.038950881 -0.018583750
     4.377125000 10.170633000  0.000000000    -0.000000000  0.098322297 -0.018781669
     4.263835000  2.832575000 14.828569000     0.000000000 -0.000000000  0.067437391
  length of vectors
    11.049018000 11.072533535 15.687263261     0.100268755  0.100100076  0.067437391

VASP's OUTCAR for polymorph S2, relaxed in r2SCAN+D4
  FREE ENERGIE OF THE ION-ELECTRON SYSTEM (eV)
  ---------------------------------------------------
  free  energy   TOTEN  =     -1103.19664879 eV
  energy  without entropy=    -1103.19664879  energy(sigma->0) =    -1103.19664879
  Edisp (eV):   -3.49349
  in kB       0.26167    -0.23209    -1.04335     0.09849     0.04149    -0.14534
  external pressure =       -0.34 kB  Pullay stress =        0.00 kB
 VOLUME and BASIS-vectors are now :
 -----------------------------------------------------------------------------
  energy-cutoff  :      600.00
  volume of cell :     1707.17
      direct lattice vectors                 reciprocal lattice vectors
    11.140344359 -0.000000000  0.000000000     0.089763832 -0.039376291 -0.018376854
     4.481772640 10.216835496  0.000000000     0.000000000  0.097877665 -0.018457900
     4.311440775  2.828530883 14.998997875    -0.000000000 -0.000000000  0.066671121
  length of vectors
    11.140344359 11.156612996 15.860613032     0.099728364  0.099602868  0.066671121

VASP's OUTCAR for polymorph S2, relaxed in r2SCAN+rVV10
  FREE ENERGIE OF THE ION-ELECTRON SYSTEM (eV)
  ---------------------------------------------------
  free  energy   TOTEN  =     -1089.52832423 eV
  energy  without entropy=    -1089.52832423  energy(sigma->0) =    -1089.52832423
  in kB       0.09027    -0.35405     0.32915    -0.17345     0.00147    -0.06084
  external pressure =        0.02 kB  Pullay stress =        0.00 kB
 VOLUME and BASIS-vectors are now :
 -----------------------------------------------------------------------------
  energy-cutoff  :      600.00
  volume of cell :     1666.37
      direct lattice vectors                 reciprocal lattice vectors
    11.049018128  0.000000000 -0.000000000     0.090505780 -0.038950876 -0.018583748
     4.377124504 10.170633069  0.000000000    -0.000000000  0.098322296 -0.018781673
     4.263834678  2.832575450 14.828568736     0.000000000 -0.000000000  0.067437392
  length of vectors
    11.049018128 11.072533403 15.687263005     0.100268752  0.100100076  0.067437392

VASP's OUTCAR for polymorph S6, relaxed in r2SCAN+D3(BJ)
  FREE ENERGIE OF THE ION-ELECTRON SYSTEM (eV)
  ---------------------------------------------------
  free  energy   TOTEN  =     -1656.16599925 eV
  energy  without entropy=    -1656.16599925  energy(sigma->0) =    -1656.16599925
 Edisp (eV)   -6.59980
  in kB      -0.25716    -0.00912     0.25037     0.45236    -0.10664     0.23720
  external pressure =       -0.01 kB  Pullay stress =        0.00 kB
 VOLUME and BASIS-vectors are now :
 -----------------------------------------------------------------------------
  energy-cutoff  :      600.00
  volume of cell :     2588.49
      direct lattice vectors                 reciprocal lattice vectors
    11.424145062 -0.048052543  0.028312848     0.087595605  0.018229647  0.006042627
    -2.338662723 11.237729163 -0.000539263     0.000368210  0.089062701  0.002585673
    -1.271042970 -0.580516808 20.176720967    -0.000122908 -0.000023200  0.049553657
  length of vectors
    11.424281206 11.478497305 20.225049294     0.089676214  0.089100988  0.049553815

VASP's OUTCAR for polymorph S6, relaxed in r2SCAN+D4
  FREE ENERGIE OF THE ION-ELECTRON SYSTEM (eV)
  ---------------------------------------------------
  free  energy   TOTEN  =     -1654.74756983 eV
  energy  without entropy=    -1654.74756983  energy(sigma->0) =    -1654.74756983
  Edisp (eV):   -5.14752
  in kB      -0.20304    -0.23378    -0.63657    -0.45683    -0.30454    -0.33349
  external pressure =       -0.36 kB  Pullay stress =        0.00 kB
 VOLUME and BASIS-vectors are now :
 -----------------------------------------------------------------------------
  energy-cutoff  :      600.00
  volume of cell :     2609.06
      direct lattice vectors                 reciprocal lattice vectors
    11.447570165 -0.019457616  0.064901867     0.087353101  0.017955004  0.005679566
    -2.315267662 11.254518597  0.030086819     0.000138163  0.088875541  0.002275382
    -1.210396485 -0.516534500 20.249130705    -0.000280187 -0.000189603  0.049363251
  length of vectors
    11.447770680 11.490237527 20.291849641     0.089359968  0.088904770  0.049364411

VASP's OUTCAR for polymorph S6, relaxed in r2SCAN+rVV10
  FREE ENERGIE OF THE ION-ELECTRON SYSTEM (eV)
  ---------------------------------------------------
  free  energy   TOTEN  =     -1634.17028437 eV
  energy  without entropy=    -1634.17028437  energy(sigma->0) =    -1634.17028437
  in kB      -0.91504    -0.31732    -0.21416     0.16443     0.08050     0.27721
  external pressure =       -0.48 kB  Pullay stress =        0.00 kB
 VOLUME and BASIS-vectors are now :
 -----------------------------------------------------------------------------
  energy-cutoff  :      600.00
  volume of cell :     2548.46
      direct lattice vectors                 reciprocal lattice vectors
    11.353566703  0.000000000  0.000000000     0.088078049  0.017981892  0.006286643
    -2.277295517 11.154540617 -0.000000000    -0.000000000  0.089649591  0.002634981
    -1.315549765 -0.591457302 20.123072527    -0.000000000  0.000000000  0.049694200
  length of vectors
    11.353566703 11.384632240 20.174700515     0.090114444  0.089688306  0.049694200

VASP's OUTCAR for polymorph S10, relaxed in r2SCAN+D3(BJ)
  FREE ENERGIE OF THE ION-ELECTRON SYSTEM (eV)
  ---------------------------------------------------
  free  energy   TOTEN  =     -1103.74172035 eV
  energy  without entropy=    -1103.74172035  energy(sigma->0) =    -1103.74172035
 Edisp (eV)   -4.21615
  in kB      -0.81927    -0.81550    -0.58492     0.03992     0.00272    -0.09569
  external pressure =       -0.74 kB  Pullay stress =        0.00 kB
 VOLUME and BASIS-vectors are now :
 -----------------------------------------------------------------------------
  energy-cutoff  :      600.00
  volume of cell :     1795.73
      direct lattice vectors                 reciprocal lattice vectors
    11.233279535  0.009342086 -0.000175693     0.088999073  0.026990371  0.020532353
    -3.555234586 11.730357702 -0.009454422    -0.000070477  0.085249187  0.026868023
    -1.840965668 -4.296609560 13.627825640     0.000001099  0.000059490  0.073398182
  length of vectors
    11.233283421 12.257286574 14.407207918     0.095241233  0.089382994  0.073398206

VASP's OUTCAR for polymorph S10, relaxed in r2SCAN+D4
  FREE ENERGIE OF THE ION-ELECTRON SYSTEM (eV)
  ---------------------------------------------------
  free  energy   TOTEN  =     -1102.84508154 eV
  energy  without entropy=    -1102.84508154  energy(sigma->0) =    -1102.84508154
  Edisp (eV):   -3.29715
  in kB      -0.91081    -0.94192    -1.28614    -0.00579     0.19638    -0.21347
  external pressure =       -1.05 kB  Pullay stress =        0.00 kB
 VOLUME and BASIS-vectors are now :
 -----------------------------------------------------------------------------
  energy-cutoff  :      600.00
  volume of cell :     1810.04
      direct lattice vectors                 reciprocal lattice vectors
    11.238946912  0.011694953  0.016321386     0.088918787  0.026964262  0.020288216
    -3.554570299 11.739654015 -0.023808333    -0.000127512  0.085197043  0.026757951
    -1.822685784 -4.311277870 13.718378879    -0.000106012  0.000115779  0.072917211
  length of vectors
    11.238964848 12.266010485 14.494937716     0.095106434  0.089300282  0.072917380

VASP's OUTCAR for polymorph S10, relaxed in r2SCAN+rVV10
  FREE ENERGIE OF THE ION-ELECTRON SYSTEM (eV)
  ---------------------------------------------------
  free  energy   TOTEN  =     -1089.05969310 eV
  energy  without entropy=    -1089.05969310  energy(sigma->0) =    -1089.05969310
  in kB      -0.71201    -0.93720    -0.62920     0.09716     0.04580     0.04633
  external pressure =       -0.76 kB  Pullay stress =        0.00 kB
 VOLUME and BASIS-vectors are now :
 -----------------------------------------------------------------------------
  energy-cutoff  :      600.00
  volume of cell :     1774.33
      direct lattice vectors                 reciprocal lattice vectors
    11.161991645  0.076057560 -0.046340033     0.089480859  0.028044497  0.019801317
    -3.622647548 11.658876231 -0.141894622    -0.000478913  0.085935395  0.025688587
    -1.740990011 -4.095363562 13.667661248     0.000298412  0.000987247  0.073499236
  length of vectors
    11.162346959 12.209549718 14.373865622     0.095840545  0.089694063  0.073506472

VASP's OUTCAR for polymorph F2, relaxed in r2SCAN+D3(BJ)
  FREE ENERGIE OF THE ION-ELECTRON SYSTEM (eV)
  ---------------------------------------------------
  free  energy   TOTEN  =     -1103.74516185 eV
  energy  without entropy=    -1103.74516185  energy(sigma->0) =    -1103.74516185
 Edisp (eV)   -4.20917
  in kB      -0.42886    -1.17983    -0.07934     0.32348    -0.10996     0.17094
  external pressure =       -0.56 kB  Pullay stress =        0.00 kB
 VOLUME and BASIS-vectors are now :
 -----------------------------------------------------------------------------
  energy-cutoff  :      600.00
  volume of cell :     1797.35
      direct lattice vectors                 reciprocal lattice vectors
    11.415316108 -0.014032418 -0.052731976     0.087730994  0.024679386  0.021442772
    -3.310340133 11.716241334  0.059217827     0.000222143  0.085286021  0.025393672
    -2.160532601 -3.995587021 13.438295491     0.000343278 -0.000278983  0.074386440
  length of vectors
    11.415446527 12.175063431 14.185217744     0.093624740  0.088986479  0.074387755

VASP's OUTCAR for polymorph F2, relaxed in r2SCAN+D4
  FREE ENERGIE OF THE ION-ELECTRON SYSTEM (eV)
  ---------------------------------------------------
  free  energy   TOTEN  =     -1102.84574980 eV
  energy  without entropy=    -1102.84574980  energy(sigma->0) =    -1102.84574980
  Edisp (eV):   -3.26938
  in kB      -0.65117    -1.14858    -1.00199     0.26483    -0.01061    -0.07878
  external pressure =       -0.93 kB  Pullay stress =        0.00 kB
 VOLUME and BASIS-vectors are now :
 -----------------------------------------------------------------------------
  energy-cutoff  :      600.00
  volume of cell :     1824.29
      direct lattice vectors                 reciprocal lattice vectors
    11.457194991  0.002574119 -0.051428992     0.087371428  0.024414383  0.021278565
    -3.305177614 11.769073865  0.067834242     0.000093921  0.084849753  0.025170335
    -2.172662193 -4.008275539 13.520092433     0.000331880 -0.000332846  0.073918646
  length of vectors
    11.457310707 12.224561350 14.268133487     0.093180502  0.088504436  0.073920140

VASP's OUTCAR for polymorph F2, relaxed in r2SCAN+rVV10
  FREE ENERGIE OF THE ION-ELECTRON SYSTEM (eV)
  ---------------------------------------------------
  free  energy   TOTEN  =     -1089.04315788 eV
  energy  without entropy=    -1089.04315788  energy(sigma->0) =    -1089.04315788
  in kB      -0.50880    -1.22953    -0.60948    -0.00832     0.04984     0.08898
  external pressure =       -0.78 kB  Pullay stress =        0.00 kB
 VOLUME and BASIS-vectors are now :
 -----------------------------------------------------------------------------
  energy-cutoff  :      600.00
  volume of cell :     1779.62
      direct lattice vectors                 reciprocal lattice vectors
    11.293968023  0.019532667  0.088208224     0.088333846  0.025336380  0.021148656
    -3.278461353 11.724160096 -0.352205492    -0.000331005  0.085903118  0.023358796
    -2.179871345 -3.684477042 13.518955066    -0.000584983  0.002072695  0.074440784
  length of vectors
    11.294329370 12.179010121 14.180597879     0.094297752  0.089022967  0.074471931

VASP's OUTCAR for polymorph S18, relaxed in r2SCAN+D3(BJ)
  FREE ENERGIE OF THE ION-ELECTRON SYSTEM (eV)
  ---------------------------------------------------
  free  energy   TOTEN  =     -1104.21618915 eV
  energy  without entropy=    -1104.21618915  energy(sigma->0) =    -1104.21618915
 Edisp (eV)   -4.42528
  in kB      -0.68298    -0.47809     0.00845     0.23810     0.16692     0.22264
  external pressure =       -0.38 kB  Pullay stress =        0.00 kB
 VOLUME and BASIS-vectors are now :
 -----------------------------------------------------------------------------
  energy-cutoff  :      600.00
  volume of cell :     1715.94
      direct lattice vectors                 reciprocal lattice vectors
    11.422945989 -0.022857689  0.039054621     0.087477837  0.018650843  0.030001865
    -2.373559343 11.172862889 -0.024981024     0.000089357  0.089580347  0.026293424
    -3.770241352 -3.942227068 13.443778258    -0.000253960  0.000112276  0.074345553
  length of vectors
    11.423035621 11.422227153 14.508309618     0.094341601  0.093359470  0.074346071

VASP's OUTCAR for polymorph S18, relaxed in r2SCAN+D4
  FREE ENERGIE OF THE ION-ELECTRON SYSTEM (eV)
  ---------------------------------------------------
  free  energy   TOTEN  =     -1103.27545195 eV
  energy  without entropy=    -1103.27545195  energy(sigma->0) =    -1103.27545195
  Edisp (eV):   -3.42828
  in kB      -0.39672    -0.79989    -0.02446    -0.04186    -0.06811     0.01506
  external pressure =       -0.41 kB  Pullay stress =        0.00 kB
 VOLUME and BASIS-vectors are now :
 -----------------------------------------------------------------------------
  energy-cutoff  :      600.00
  volume of cell :     1741.22
      direct lattice vectors                 reciprocal lattice vectors
    11.474502438  0.001303726  0.023674182     0.087086866  0.019120635  0.029424975
    -2.472586044 11.246259831  0.009996214    -0.000063932  0.088881203  0.026092250
    -3.685154636 -3.959825654 13.479805826    -0.000152901 -0.000099493  0.074114017
  length of vectors
    11.474526935 11.514866124 14.524660030     0.093891161  0.092631948  0.074114242

VASP's OUTCAR for polymorph S18, relaxed in r2SCAN+rVV10
  FREE ENERGIE OF THE ION-ELECTRON SYSTEM (eV)
  ---------------------------------------------------
  free  energy   TOTEN  =     -1089.54581039 eV
  energy  without entropy=    -1089.54581039  energy(sigma->0) =    -1089.54581039
  in kB      -0.57977    -0.52229    -0.23497     0.10278    -0.06990     0.12539
  external pressure =       -0.45 kB  Pullay stress =        0.00 kB
 VOLUME and BASIS-vectors are now :
 -----------------------------------------------------------------------------
  energy-cutoff  :      600.00
  volume of cell :     1696.09
      direct lattice vectors                 reciprocal lattice vectors
    11.351085606  0.343735207 -0.054249476     0.087574148  0.021924130  0.029451785
    -2.674673817 11.055980049 -0.277078588    -0.002623676  0.090413037  0.023900131
    -3.627647792 -3.681023272 13.526901675     0.000297473  0.001939904  0.074534434
  length of vectors
    11.356418508 11.378284028 14.480567314     0.094959499  0.093555423  0.074560268

VASP's OUTCAR for polymorph S15, relaxed in r2SCAN+D3(BJ)
  FREE ENERGIE OF THE ION-ELECTRON SYSTEM (eV)
  ---------------------------------------------------
  free  energy   TOTEN  =     -1655.49270621 eV
  energy  without entropy=    -1655.49270621  energy(sigma->0) =    -1655.49270621
 Edisp (eV)   -6.52872
  in kB       0.10514    -0.32049    -0.55412    -0.07526     0.06184    -0.31641
  external pressure =       -0.26 kB  Pullay stress =        0.00 kB
 VOLUME and BASIS-vectors are now :
 -----------------------------------------------------------------------------
  energy-cutoff  :      600.00
  volume of cell :     2609.29
      direct lattice vectors                 reciprocal lattice vectors
    11.243260744  0.008326432  0.035378145     0.088950820 -0.020129277  0.001988158
     3.147827173 13.911579635  0.014199183    -0.000025169  0.071897365 -0.008922556
     0.095659778  2.070779838 16.685936183    -0.000188575 -0.000018503  0.059934087
  length of vectors
    11.243319488 14.263276814 16.814212626     0.091221648  0.072448905  0.059934387

VASP's OUTCAR for polymorph S15, relaxed in r2SCAN+D4
  FREE ENERGIE OF THE ION-ELECTRON SYSTEM (eV)
  ---------------------------------------------------
  free  energy   TOTEN  =     -1654.11417566 eV
  energy  without entropy=    -1654.11417566  energy(sigma->0) =    -1654.11417566
  Edisp (eV):   -5.06005
  in kB      -0.27998    -0.52890    -0.43731    -0.35000    -0.07973    -0.17633
  external pressure =       -0.42 kB  Pullay stress =        0.00 kB
 VOLUME and BASIS-vectors are now :
 -----------------------------------------------------------------------------
  energy-cutoff  :      600.00
  volume of cell :     2648.88
      direct lattice vectors                 reciprocal lattice vectors
    11.319577580  0.012217445  0.032698333     0.088358272 -0.020086445  0.002051865
     3.173929454 13.966710078  0.048072463    -0.000051152  0.071641632 -0.009060405
     0.092690497  2.120313121 16.765028902    -0.000172186 -0.000166251  0.059669952
  length of vectors
    11.319631400 14.322888310 16.898831716     0.090635863  0.072212305  0.059670432
